# Tests for magnetic moments: YbUCr2Se6

The nominal charges in YbUCr2Se6 are Yb +3, U +3, Cr +3 and Se -2.

Our DFT code, spin-polarised r²SCAN+U with U in eV of Cr 4.0 (a trial value), U 4.0 (a trial value), Yb 4.0 (a trial value), polymorph F1 (state F1-4), seeded moments: free atoms (some lines and columns)
Crystal: 60 atoms, lattice volume = 1303.494 Å³
Starting moments: Σ|m| = 60.67 μB on 30 of 60 sites
SCF iter   1: F=-356527.318860 eV  dr2=4.76e4  M=43.062 μB ∫|m|=46.436 μB
SCF iter   2: F=-400699.255953 eV  dr2=4.01e3  M=43.496 μB ∫|m|=50.003 μB
SCF iter  27: F=-405269.749951 eV  dr2=5.97e0  M=33.663 μB ∫|m|=73.748 μB
SCF iter  53: F=-405276.193729 eV  dr2=6.55e-6  M=34.520 μB ∫|m|=73.448 μB
SCF converged after 53 iterations
Magnetization: 34.5196 μB (503.2598 up, 468.7402 down)
Absolute magnetization: 73.3038 μB (∫|ρ↑−ρ↓|, with the PAW one-centre terms)
E sigma→0 (E₀):  -405276.159085 eV

Our DFT code, spin-polarised r²SCAN+U with U in eV of Cr 4.0 (a trial value), U 4.0 (a trial value), Yb 4.0 (a trial value), polymorph F1 (state F1-4), seeded moments: nominal charges (some lines and columns)
Crystal: 60 atoms, lattice volume = 1303.494 Å³
Starting moments: Σ|m| = 57.67 μB on 30 of 60 sites
SCF iter   1: dr2=4.66e4  M=38.802 μB ∫|m|=41.502 μB
SCF iter   2: dr2=4.22e3  M=37.011 μB ∫|m|=40.806 μB
SCF iter  13: F=-405275.925515 eV  dr2=6.96e-1  M=56.636 μB ∫|m|=77.518 μB
SCF iter  25: F=-405277.003330 eV  dr2=1.68e-5  M=56.465 μB ∫|m|=77.382 μB
SCF converged after 25 iterations
Magnetization: 56.4654 μB (514.2327 up, 457.7673 down)
Absolute magnetization: 76.8653 μB (∫|ρ↑−ρ↓|, with the PAW one-centre terms)
E sigma→0 (E₀):  -405276.968357 eV

Our DFT code, spin-polarised r²SCAN+U with U in eV of Cr 4.0 (a trial value), U 4.0 (a trial value), Yb 4.0 (a trial value), polymorph F1 (state F1-4), seeded moments: last state (some lines and columns)
Crystal: 60 atoms, lattice volume = 1303.494 Å³
Starting moments: Σ|m| = 73.41 μB on 60 of 60 sites
SCF iter   1: dr2=4.46e4  M=50.866 μB ∫|m|=54.854 μB
SCF iter   2: dr2=3.92e3  M=48.610 μB ∫|m|=53.244 μB
SCF iter  23: F=-405277.112328 eV  dr2=2.00e-2  M=49.442 μB ∫|m|=77.986 μB
SCF iter  45: F=-405277.187823 eV  dr2=1.68e-5  M=49.396 μB ∫|m|=78.024 μB
SCF converged after 45 iterations
Magnetization: 49.3958 μB (510.6979 up, 461.3021 down)
Absolute magnetization: 77.4782 μB (∫|ρ↑−ρ↓|, with the PAW one-centre terms)
E sigma→0 (E₀):  -405277.160628 eV

Our DFT code, spin-polarised r²SCAN+U with U in eV of Cr 3.97, U 4.52, Yb 5.25, polymorph S135, seeded moments: free atoms (some lines and columns)
Crystal: 10 atoms, lattice volume = 226.048 Å³
Starting moments: Σ|m| = 10.27 μB on 6 of 10 sites
SCF iter   1: F=-66354.285148 eV  dr2=1.10e3  M=20.000 μB ∫|m|=20.932 μB
SCF iter   2: F=-67309.979242 eV  dr2=1.61e2  M=7.333 μB ∫|m|=9.513 μB
SCF iter  22: F=-67545.898982 eV  dr2=1.11e-2  M=9.130 μB ∫|m|=12.621 μB
SCF iter  43: F=-67545.912556 eV  dr2=3.56e-6  M=9.176 μB ∫|m|=12.621 μB
SCF converged after 43 iterations
Magnetization: 9.1764 μB (85.5882 up, 76.4118 down)
Absolute magnetization: 12.5368 μB (∫|ρ↑−ρ↓|, with the PAW one-centre terms)
E sigma→0 (E₀):  -67545.907023 eV

Our DFT code, spin-polarised r²SCAN+U with U in eV of Cr 3.97, U 4.52, Yb 5.25, polymorph S135, seeded moments: nominal charges (some lines and columns)
Crystal: 10 atoms, lattice volume = 226.048 Å³
Starting moments: Σ|m| = 9.77 μB on 6 of 10 sites
SCF iter   1: dr2=1.10e3  M=17.335 μB ∫|m|=17.964 μB
SCF iter   2: dr2=1.26e2  M=7.333 μB ∫|m|=8.407 μB
SCF iter  37: F=-67545.728916 eV  dr2=6.83e-4  M=8.000 μB ∫|m|=11.433 μB
SCF iter  73: F=-67545.756116 eV  dr2=6.00e-7  M=8.000 μB ∫|m|=11.397 μB
SCF converged after 73 iterations
Magnetization: 8.0000 μB (85.0000 up, 77.0000 down)
Absolute magnetization: 11.3173 μB (∫|ρ↑−ρ↓|, with the PAW one-centre terms)
E sigma→0 (E₀):  -67545.755562 eV

Our DFT code, spin-polarised r²SCAN+U with U in eV of Cr 3.97, U 4.52, Yb 5.25, polymorph S135, seeded moments: last state (some lines and columns)
Crystal: 10 atoms, lattice volume = 226.048 Å³
Starting moments: Σ|m| = 11.16 μB on 10 of 10 sites
SCF iter   1: dr2=1.35e3  M=17.427 μB ∫|m|=18.533 μB
SCF iter   2: dr2=2.05e2  M=7.333 μB ∫|m|=9.321 μB
SCF iter  16: F=-67545.659649 eV  dr2=3.17e-1  M=9.190 μB ∫|m|=12.576 μB
SCF iter  31: F=-67545.931892 eV  dr2=2.34e-6  M=9.248 μB ∫|m|=12.647 μB
SCF converged after 31 iterations
Magnetization: 9.2475 μB (85.6238 up, 76.3762 down)
Absolute magnetization: 12.5640 μB (∫|ρ↑−ρ↓|, with the PAW one-centre terms)
E sigma→0 (E₀):  -67545.925154 eV

Our DFT code, spin-polarised r²SCAN+U with U in eV of Cr 4.3, U 3.4, Yb 8.2, polymorph F3 (state F3-9), seeded moments: free atoms (some lines and columns)
Crystal: 40 atoms, lattice volume = 893.002 Å³
Starting moments: Σ|m| = 41.73 μB on 28 of 40 sites
SCF iter   1: F=-266914.669276 eV  dr2=3.08e3  M=87.666 μB ∫|m|=91.200 μB
SCF iter   2: F=-269459.842366 eV  dr2=5.02e2  M=32.000 μB ∫|m|=38.530 μB
SCF iter  14: F=-257839.410475 eV  dr2=1.10e4  M=52.921 μB ∫|m|=53.717 μB
SCF iter  27: F=-270183.881983 eV  dr2=1.55e-7  M=32.276 μB ∫|m|=48.641 μB
SCF converged after 27 iterations
Magnetization: 32.2755 μB (340.1378 up, 307.8622 down)
Absolute magnetization: 48.2585 μB (∫|ρ↑−ρ↓|, with the PAW one-centre terms)
E sigma→0 (E₀):  -270183.878245 eV

Our DFT code, spin-polarised r²SCAN+U with U in eV of Cr 4.3, U 3.4, Yb 8.2, polymorph F3 (state F3-9), seeded moments: nominal charges (some lines and columns)
Crystal: 40 atoms, lattice volume = 893.002 Å³
Starting moments: Σ|m| = 39.73 μB on 28 of 40 sites
SCF iter   1: dr2=1.94e3  M=68.009 μB ∫|m|=70.249 μB
SCF iter   2: dr2=1.80e2  M=32.000 μB ∫|m|=36.800 μB
SCF iter  10: F=-270179.125842 eV  dr2=3.95e0  M=40.000 μB ∫|m|=49.720 μB
SCF iter  19: F=-270183.716189 eV  dr2=3.28e-7  M=40.000 μB ∫|m|=53.902 μB
SCF converged after 19 iterations
Magnetization: 40.0000 μB (344.0000 up, 304.0000 down)
Absolute magnetization: 53.5532 μB (∫|ρ↑−ρ↓|, with the PAW one-centre terms)
E sigma→0 (E₀):  -270183.711407 eV

Our DFT code, spin-polarised r²SCAN+U with U in eV of Cr 4.3, U 3.4, Yb 8.2, polymorph F3 (state F3-9), seeded moments: last state (some lines and columns)
Crystal: 40 atoms, lattice volume = 893.002 Å³
Starting moments: Σ|m| = 46.81 μB on 34 of 40 sites
SCF iter   1: dr2=1.68e3  M=60.127 μB ∫|m|=70.812 μB
SCF iter   2: dr2=1.64e2  M=32.000 μB ∫|m|=44.052 μB
SCF iter  11: F=-270184.362682 eV  dr2=4.52e-1  M=36.000 μB ∫|m|=50.852 μB
SCF iter  21: F=-270184.645719 eV  dr2=4.35e-6  M=36.000 μB ∫|m|=50.715 μB
SCF converged after 21 iterations
Magnetization: 36.0000 μB (342.0000 up, 306.0000 down)
Absolute magnetization: 50.3602 μB (∫|ρ↑−ρ↓|, with the PAW one-centre terms)
E sigma→0 (E₀):  -270184.645395 eV
